# More states and competing phases in DFT: Sr2Eu2MnMo12Pb7O36

DFT here is VASP in r²SCAN+rVV10.

Mo5PbO8, as DFT relaxed it:
P21/c; a 7.595, b 9.327, c 10.024, α 90.0, β 110.2, γ 90.0
Mo 4e 0.369 0.372 0.023
Mo 4e 0.618 0.386 0.820
Mo 4e 0.182 0.371 0.204
Mo 4e 0.819 0.380 0.113
Mo 4e 0.991 0.379 0.913
Pb 4e 0.261 0.971 0.026
O 4e 0.397 0.243 0.180
O 4e 0.606 0.508 0.653
O 4e 0.989 0.234 0.067
O 4e 0.795 0.248 0.777
O 4e 0.194 0.250 0.881
O 4e 0.992 0.494 0.738
O 4e 0.595 0.239 0.483
O 4e 0.595 0.002 0.639
Mo has 4 or 5 O at 1.94–2.16 Å; Pb has 5 O at 2.38–2.69 Å; Mo–Mo contacts of 2.59–2.83 Å.

The relaxation of Mo5PbO8 on the coarser k-mesh, printed by the script:
step    energy/eV  volume/Å³  force/(eV/Å)  pressure/GPa  cycles
   1  -1017.06423    852.819        2.0531        -15.14       5
   2  -1018.21982    837.507        2.1778       -14.166      16
   3  -1020.33689    817.059        2.3639       -13.061      32
   4   -1025.0147    795.299        2.3885         -12.5      31
   5  -1027.75979    773.936        2.4542       -10.657      17
   6  -1030.66754     752.02        2.5806        -9.081      14
   7  -1033.93636    729.743        3.3674        -7.896      19
   8  -1036.48583     708.11        3.5663        -4.674      14
   9  -1037.87226    694.643        3.6148         -2.08      14
  10  -1038.94023    684.507        3.5965        -0.147      20
  11  -1039.99684    674.005        3.1419         2.027      26
  12  -1040.00768    674.005        3.1414         2.024      27
  13  -1040.84473    660.737        2.4581         4.774      13
  14  -1043.04064    656.622        2.0749         3.273      21
  15  -1044.17123    652.614        1.8355         3.194      13
  16  -1044.94549     666.11        0.9739        -0.244      12
  17  -1045.09701    666.223        0.5476        -0.153      12
  18  -1045.17467    666.003        0.3629          0.03      12
  19  -1045.20018    667.026         0.156        -0.071      12
  20  -1045.20558    666.262        0.0469         0.092      13
  21   -1045.2075    666.626        0.0297         0.084      14

VASP's OSZICAR for Mo5PbO8, on the final 5×4×4 k-mesh:
       N       E                     dE             d eps       ncg     rms          rms(c)
DAV:   1     0.140873314147E+05    0.14087E+05   -0.27055E+05 53190   0.241E+03
DAV:   2     0.177433455024E+04   -0.12313E+05   -0.11450E+05 53100   0.120E+03
DAV:   3    -0.901431392648E+03   -0.26758E+04   -0.24914E+04 63300   0.553E+02
DAV:   4    -0.135774064794E+04   -0.45631E+03   -0.44067E+03 80160   0.259E+02
DAV:   5    -0.138964393594E+04   -0.31903E+02   -0.30825E+02 82020   0.661E+01
DAV:   6    -0.139380277396E+04   -0.41588E+01   -0.40647E+01 86400   0.201E+01    0.740E+01
DAV:   7    -0.106006277328E+04    0.33374E+03   -0.90643E+01 77340   0.483E+01    0.380E+01
DAV:   8    -0.104356200658E+04    0.16501E+02   -0.14605E+02 87870   0.400E+01    0.198E+01
DAV:   9    -0.104487919966E+04   -0.13172E+01   -0.12172E+01 76455   0.130E+01    0.181E+01
DAV:  10    -0.104528503604E+04   -0.40584E+00   -0.15481E+00 81720   0.404E+00    0.136E+01
DAV:  11    -0.104511092850E+04    0.17411E+00   -0.27615E+00 73080   0.799E+00    0.355E+00
DAV:  12    -0.104523069190E+04   -0.11976E+00   -0.71952E-01 84240   0.317E+00    0.195E+00
DAV:  13    -0.104523257281E+04   -0.18809E-02   -0.14764E-01 85890   0.175E+00    0.107E+00
DAV:  14    -0.104523794459E+04   -0.53718E-02   -0.27768E-02 77190   0.527E-01    0.628E-01
DAV:  15    -0.104524115617E+04   -0.32116E-02   -0.12920E-02 80145   0.326E-01    0.307E-01
DAV:  16    -0.104524176376E+04   -0.60759E-03   -0.18838E-03 82980   0.189E-01    0.181E-01
DAV:  17    -0.104524173013E+04    0.33630E-04   -0.79431E-04 86265   0.118E-01    0.956E-02
DAV:  18    -0.104524176854E+04   -0.38409E-04   -0.20088E-04 66525   0.592E-02    0.389E-02
DAV:  19    -0.104524177078E+04   -0.22422E-05   -0.24659E-05 40050   0.302E-02
   1 F= -.10452418E+04 E0= -.10452137E+04  d E =-.560934E-01  mag=     3.4210

SrMo5O8, as DFT relaxed it:
P21/c; a 7.517, b 9.137, c 9.934, α 90.0, β 109.3, γ 90.0
Sr 4e 0.253 0.504 0.539
Mo 4e 0.609 0.887 0.483
Mo 4e 0.379 0.884 0.681
Mo 4e 0.176 0.874 0.387
Mo 4e 0.813 0.868 0.300
Mo 4e 0.998 0.878 0.586
O 4e 0.394 0.006 0.840
O 4e 0.004 0.777 0.936
O 4e 0.991 0.000 0.235
O 4e 0.401 0.745 0.020
O 4e 0.798 0.751 0.118
O 4e 0.201 0.753 0.217
O 4e 0.602 0.759 0.827
O 4e 0.384 0.999 0.331
Sr has 10 O at 2.52–2.94 Å; Mo has 4 or 5 O at 1.91–2.15 Å; Mo–Mo contacts of 2.58–2.83 Å.

The relaxation of SrMo5O8 on the coarser k-mesh, printed by the script:
step   energy/eV  volume/Å³  force/(eV/Å)  pressure/GPa  cycles
   1  -919.92666    657.614        0.3888        -3.057      11
   2  -919.35849    644.654        2.6069         0.402      12
   3   -920.0214    641.789        0.5454         1.937      12
   4  -919.86581     642.66        1.0888         1.208      14
   5  -920.09734    645.078        0.3293         0.376      14
   6  -920.11274    644.822        0.2008         0.664      14
   7  -920.12244    643.773        0.0611         0.949      15
   8  -920.12443     644.03        0.0459         0.893      15
   9  -920.12525    644.109         0.005         0.881      16

VASP's OSZICAR for SrMo5O8, on the final 4×3×3 k-mesh:
       N       E                     dE             d eps       ncg     rms          rms(c)
DAV:   1    -0.921803791023E+03   -0.92180E+03   -0.15402E+01 13830   0.193E+01    0.181E+01
DAV:   2    -0.921494782651E+03    0.30901E+00   -0.87648E+00 14946   0.205E+01    0.116E+01
DAV:   3    -0.920198556188E+03    0.12962E+01   -0.25685E+00 15189   0.110E+01    0.687E+00
DAV:   4    -0.920195971200E+03    0.25850E-02   -0.70649E-01 14001   0.521E+00    0.219E+00
DAV:   5    -0.920153396538E+03    0.42575E-01   -0.18096E-01 13884   0.362E+00    0.100E+00
DAV:   6    -0.920152252472E+03    0.11441E-02   -0.55153E-02 14064   0.134E+00    0.377E-01
DAV:   7    -0.920153782735E+03   -0.15303E-02   -0.84259E-03 14379   0.393E-01    0.267E-01
DAV:   8    -0.920153875408E+03   -0.92673E-04   -0.10749E-03 14190   0.220E-01    0.152E-01
DAV:   9    -0.920153902534E+03   -0.27126E-04   -0.23473E-04 12615   0.114E-01    0.651E-02
DAV:  10    -0.920153890915E+03    0.11619E-04   -0.67287E-05  8628   0.640E-02
   1 F= -.92015389E+03 E0= -.92015389E+03  d E =-.724033E-10

Eu2Mo2O7, as DFT relaxed it:
Fd-3m (origin choice 1); a 10.412, b 10.412, c 10.412, α 90.0, β 90.0, γ 90.0
Eu 16c 0.625 0.875 0.375
Mo 16d 0.125 0.875 0.375
O 8a 0.250 0.250 0.250
O 48f 0.500 0.000 0.198
Eu has 8 O at 2.25–2.61 Å; Mo has 6 O at 1.99 Å.

The relaxation of Eu2Mo2O7 on the coarser k-mesh, printed by the script:
step   energy/eV  volume/Å³  force/(eV/Å)  pressure/GPa  cycles
   1  -403.71785     283.47        0.1233        -1.168       5
   2  -403.73652    282.482        0.0433        -0.325      23
   3  -403.73916    282.171        0.0098         0.177      25

VASP's OSZICAR for Eu2Mo2O7, on the final 6×6×6 k-mesh:
       N       E                     dE             d eps       ncg     rms          rms(c)
DAV:   1     0.442763918133E+04    0.44276E+04   -0.96124E+04 10272   0.221E+03
DAV:   2     0.757612455449E+03   -0.36700E+04   -0.32698E+04 10024   0.894E+02
DAV:   3    -0.334900003417E+03   -0.10925E+04   -0.95427E+03 13716   0.397E+02
DAV:   4    -0.512003729804E+03   -0.17710E+03   -0.16907E+03 14344   0.174E+02
DAV:   5    -0.521708587822E+03   -0.97049E+01   -0.94097E+01 16264   0.480E+01
DAV:   6    -0.522225268676E+03   -0.51668E+00   -0.50492E+00 18136   0.948E+00    0.959E+01
DAV:   7    -0.403661529651E+03    0.11856E+03   -0.54801E+01 15960   0.421E+01    0.612E+01
DAV:   8    -0.417752352857E+03   -0.14091E+02   -0.58638E+01 17080   0.306E+01    0.109E+02
DAV:   9    -0.408866047071E+03    0.88863E+01   -0.78284E+00 15356   0.114E+01    0.932E+01
DAV:  10    -0.401862880722E+03    0.70032E+01   -0.71251E+00 17080   0.110E+01    0.476E+01
DAV:  11    -0.404830321001E+03   -0.29674E+01   -0.28017E+00 15560   0.671E+00    0.443E+01
DAV:  12    -0.396300332919E+03    0.85300E+01   -0.59306E+00 16664   0.179E+01    0.264E+01
DAV:  13    -0.402730239804E+03   -0.64299E+01   -0.18164E+00 15360   0.102E+01    0.196E+01
DAV:  14    -0.402216427913E+03    0.51381E+00   -0.78060E-01 16344   0.610E+00    0.121E+01
DAV:  15    -0.402476128805E+03   -0.25970E+00   -0.17448E+00 16336   0.469E+00    0.137E+01
DAV:  16    -0.401771518808E+03    0.70461E+00   -0.11950E+00 15028   0.278E+00    0.141E+01
DAV:  17    -0.402347542794E+03   -0.57602E+00   -0.10239E-01 16600   0.197E+00    0.132E+01
DAV:  18    -0.402453834461E+03   -0.10629E+00   -0.26978E-02 18008   0.741E-01    0.121E+01
DAV:  19    -0.403003149976E+03   -0.54932E+00   -0.11879E-01 16408   0.237E+00    0.148E+01
DAV:  20    -0.403344723229E+03   -0.34157E+00   -0.93370E-02 16776   0.174E+00    0.139E+01
DAV:  21    -0.403349344947E+03   -0.46217E-02   -0.14407E-02 15040   0.669E-01    0.135E+01
DAV:  22    -0.403339129390E+03    0.10216E-01   -0.30679E-03 19688   0.169E-01    0.134E+01
DAV:  23    -0.403322896378E+03    0.16233E-01   -0.86599E-04 16680   0.144E-01    0.135E+01
DAV:  24    -0.403378484359E+03   -0.55588E-01   -0.33016E-03 15992   0.366E-01    0.132E+01
DAV:  25    -0.403506663194E+03   -0.12818E+00   -0.40256E-02 16208   0.102E+00    0.112E+01
DAV:  26    -0.403667493188E+03   -0.16083E+00   -0.25939E-01 16144   0.216E+00    0.646E+00
DAV:  27    -0.403765906562E+03   -0.98413E-01   -0.19491E-01 16280   0.200E+00    0.472E+00
DAV:  28    -0.403787209172E+03   -0.21303E-01   -0.23754E-02 15272   0.847E-01    0.387E+00
DAV:  29    -0.403792277310E+03   -0.50681E-02   -0.53922E-03 15840   0.341E-01    0.376E+00
DAV:  30    -0.403801344487E+03   -0.90672E-02   -0.91157E-03 16992   0.610E-01    0.336E+00
DAV:  31    -0.403801506935E+03   -0.16245E-03   -0.40680E-03 16144   0.441E-01    0.211E+00
DAV:  32    -0.403798829260E+03    0.26777E-02   -0.80197E-03 16832   0.391E-01    0.180E+00
DAV:  33    -0.403800804766E+03   -0.19755E-02   -0.20569E-03 15316   0.319E-01    0.228E+00
DAV:  34    -0.403800945534E+03   -0.14077E-03   -0.13527E-03 16464   0.284E-01    0.244E+00
DAV:  35    -0.403800580410E+03    0.36512E-03   -0.10788E-03 15528   0.153E-01    0.220E+00
DAV:  36    -0.403800548273E+03    0.32137E-04   -0.18593E-04 16392   0.111E-01    0.236E+00
DAV:  37    -0.403800810899E+03   -0.26263E-03   -0.58113E-04 15160   0.143E-01    0.232E+00
DAV:  38    -0.403800519332E+03    0.29157E-03   -0.19794E-04 15752   0.828E-02    0.225E+00
DAV:  39    -0.403800372520E+03    0.14681E-03   -0.48941E-05 12584   0.478E-02    0.212E+00
DAV:  40    -0.403799716932E+03    0.65559E-03   -0.13775E-04 14544   0.791E-02    0.182E+00
DAV:  41    -0.403799054523E+03    0.66241E-03   -0.16418E-04 15224   0.662E-02    0.148E+00
DAV:  42    -0.403799382938E+03   -0.32841E-03   -0.59187E-05 12216   0.503E-02    0.122E+00
DAV:  43    -0.403799326858E+03    0.56080E-04   -0.56457E-05  9032   0.358E-02    0.102E+00
DAV:  44    -0.403799634096E+03   -0.30724E-03   -0.31048E-04 13928   0.876E-02    0.710E-01
DAV:  45    -0.403800456462E+03   -0.82237E-03   -0.17358E-04 15896   0.976E-02    0.319E-01
DAV:  46    -0.403800965699E+03   -0.50924E-03   -0.23155E-04 15744   0.851E-02    0.279E-01
DAV:  47    -0.403801056998E+03   -0.91300E-04   -0.56188E-05 12768   0.358E-02    0.205E-01
DAV:  48    -0.403801152233E+03   -0.95235E-04   -0.11557E-05  9192   0.244E-02    0.853E-02
DAV:  49    -0.403801282915E+03   -0.13068E-03   -0.58677E-05 13352   0.468E-02    0.636E-02
DAV:  50    -0.403801346366E+03   -0.63451E-04   -0.58298E-05 13744   0.362E-02    0.521E-02
DAV:  51    -0.403801355875E+03   -0.95084E-05   -0.92768E-06  7592   0.191E-02    0.485E-02
DAV:  52    -0.403801364717E+03   -0.88421E-05   -0.47358E-06  5768   0.139E-02    0.468E-02
DAV:  53    -0.403801365714E+03   -0.99759E-06   -0.25536E-06  5744   0.106E-02
   1 F= -.40380137E+03 E0= -.40374058E+03  d E =-.121566E+00  mag=    31.9999

MoPbO3, as DFT relaxed it:
P-1; a 4.963, b 7.299, c 8.411, α 82.1, β 89.5, γ 87.0
Mo 2i 0.819 0.312 0.320
Mo 2i 0.784 0.564 0.559
Pb 2i 0.380 0.931 0.312
Pb 2i 0.733 0.666 0.020
O 2i 0.936 0.080 0.305
O 2i 0.454 0.198 0.429
O 2i 0.328 0.637 0.905
O 2i 0.579 0.550 0.350
O 2i 0.106 0.455 0.211
O 2i 0.079 0.709 0.434
Mo has 6 O at 1.78–2.17 Å; Pb has 3 or 4 O at 2.25–2.40 Å; Mo–Mo contacts of 2.50–2.90 Å.

The relaxation of MoPbO3 on the coarser k-mesh, printed by the script:
step   energy/eV  volume/Å³  force/(eV/Å)  pressure/GPa  cycles
   1  -433.97027    299.962        0.4338         1.545      10
   2  -433.95502    305.995        0.4229         0.349      12
   3  -434.00612     302.46        0.2466        -0.139      11
   4  -434.00893    301.027         0.186        -0.089      11
   5  -434.01325    301.286        0.0434        -0.001      11
   6  -434.01339    301.281        0.0199         0.038      14
   7  -434.01344    301.368        0.0048         0.002      16

VASP's OSZICAR for MoPbO3, on the final 5×3×3 k-mesh:
       N       E                     dE             d eps       ncg     rms          rms(c)
DAV:   1    -0.434251239952E+03   -0.43425E+03   -0.41764E+00  8316   0.183E+01    0.365E+00
DAV:   2    -0.434122452395E+03    0.12879E+00   -0.92827E-01  8828   0.129E+01    0.255E+00
DAV:   3    -0.434005473517E+03    0.11698E+00   -0.21341E-01  9403   0.540E+00    0.863E-01
DAV:   4    -0.434011562986E+03   -0.60895E-02   -0.62198E-02 10355   0.171E+00    0.483E-01
DAV:   5    -0.434012804779E+03   -0.12418E-02   -0.89816E-03  9874   0.704E-01    0.177E-01
DAV:   6    -0.434013188250E+03   -0.38347E-03   -0.14901E-03 10450   0.292E-01    0.597E-02
DAV:   7    -0.434013222166E+03   -0.33916E-04   -0.18603E-04 10276   0.107E-01    0.178E-02
DAV:   8    -0.434013224681E+03   -0.25142E-05   -0.17290E-05  5228   0.446E-02
   1 F= -.43401322E+03 E0= -.43401322E+03  d E =-.209148E-11

SrMoO3, as DFT relaxed it:
Pm-3m; a 3.961, b 3.961, c 3.961, α 90.0, β 90.0, γ 90.0
Sr 1b 0.500 0.500 0.500
Mo 1a 0.000 0.000 0.000
O 3d 0.500 0.000 0.000
Sr has 12 O at 2.80 Å; Mo has 6 O at 1.98 Å.

The relaxation of SrMoO3 on the coarser k-mesh, printed by the script:
step  energy/eV  volume/Å³  force/(eV/Å)  pressure/GPa  cycles
   1  -76.89714     62.585             0        -0.894      21
   2  -76.89781     62.291             0         0.088      11
   3  -76.94655     62.291             0        -0.464       8
   4  -76.94677     62.142             0         0.043      13

VASP's OSZICAR for SrMoO3, on the final 8×8×8 k-mesh:
       N       E                     dE             d eps       ncg     rms          rms(c)
DAV:   1    -0.769723249101E+02   -0.76972E+02   -0.77881E-01  3584   0.711E+00    0.716E+00
DAV:   2    -0.769481223291E+02    0.24203E-01   -0.10529E-01  5584   0.334E+00    0.444E+00
DAV:   3    -0.769490913179E+02   -0.96899E-03   -0.14526E-02  5008   0.115E+00    0.132E+00
DAV:   4    -0.769482756762E+02    0.81564E-03   -0.27670E-03  5504   0.471E-01    0.232E-01
DAV:   5    -0.769483223372E+02   -0.46661E-04   -0.55201E-04  4336   0.114E-01    0.500E-01
DAV:   6    -0.769483169031E+02    0.54341E-05   -0.64308E-05  4592   0.478E-02    0.221E-02
DAV:   7    -0.769483169097E+02   -0.65797E-08   -0.68055E-06  5472   0.122E-02
   1 F= -.76948317E+02 E0= -.76946768E+02  d E =-.309701E-02

EuMoO3, as DFT relaxed it:
P-1; a 5.165, b 5.699, c 9.133, α 99.1, β 101.2, γ 90.2
Eu 2i 0.466 0.215 0.364
Eu 2i 0.059 0.283 0.633
Mo 2i 0.712 0.139 0.007
Mo 2i 0.712 0.610 0.002
O 2i 0.641 0.910 0.155
O 2i 0.130 0.156 0.114
O 2i 0.117 0.654 0.126
O 2i 0.370 0.580 0.834
O 2i 0.753 0.003 0.513
O 2i 0.754 0.504 0.515
Eu has 7 O at 2.24–2.67 Å; Mo has 6 O at 2.07–2.19 Å; Mo–Mo contacts of 2.51–2.69 Å.

The relaxation of EuMoO3 on the coarser k-mesh, printed by the script:
step   energy/eV  volume/Å³  force/(eV/Å)  pressure/GPa  cycles
   1  -384.80208    252.302        0.7219         1.866      67
   2  -384.80211    252.302        0.7219         1.722      75
   3  -384.97309    256.558        0.1924         0.847      30
   4  -384.98691    258.363        0.3621          0.26      25
   5  -385.00519    259.588        0.2367        -0.541      24
   6  -385.01422     258.96        0.1699        -0.021      24
   7  -385.01721    258.802        0.0908         0.109      20
   8  -385.02853    259.046        0.2387         0.138      22
   9  -384.79627    260.363        1.6705        -0.237      35
  10  -385.03459    259.298        0.1781        -0.077      26
  11   -385.0438    259.268        0.1819        -0.102      20
  12  -385.04861    259.205        0.1533         0.063      21
  13  -385.05136    259.833        0.0411        -0.165      24
  14  -385.05238    259.508        0.0738         0.074      22
  15   -385.0528    259.504        0.0204         0.246      22
  16  -385.05262    259.851        0.0283         0.127      22
  17  -385.05205    260.147        0.0096         0.155      23
  18  -385.01513    264.375        0.1475        -2.345      34
  19  -385.05129    260.437        0.0074        -0.421      25
  20  -385.05184    260.237         0.002        -0.085      23

VASP's OSZICAR for EuMoO3, on the final 7×6×4 k-mesh:
       N       E                     dE             d eps       ncg     rms          rms(c)
DAV:   1     0.408831896049E+04    0.40883E+04   -0.91936E+04 55060   0.221E+03
DAV:   2     0.652916568274E+03   -0.34354E+04   -0.30051E+04 51670   0.885E+02
DAV:   3    -0.328372100808E+03   -0.98129E+03   -0.87485E+03 70660   0.381E+02
DAV:   4    -0.478384090478E+03   -0.15001E+03   -0.14317E+03 73540   0.164E+02
DAV:   5    -0.487131386851E+03   -0.87473E+01   -0.84700E+01 84360   0.450E+01
DAV:   6    -0.487654139073E+03   -0.52275E+00   -0.51316E+00 93820   0.927E+00    0.985E+01
DAV:   7    -0.385504852210E+03    0.10215E+03   -0.59995E+01 85450   0.405E+01    0.640E+01
DAV:   8    -0.384236911730E+03    0.12679E+01   -0.41115E+01 90070   0.380E+01    0.612E+01
DAV:   9    -0.384459601904E+03   -0.22269E+00   -0.66964E+00 82320   0.165E+01    0.660E+01
DAV:  10    -0.384748626452E+03   -0.28902E+00   -0.10044E+00 83920   0.505E+00    0.692E+01
DAV:  11    -0.385012462666E+03   -0.26384E+00   -0.28081E-01 96780   0.252E+00    0.708E+01
DAV:  12    -0.384978562185E+03    0.33900E-01   -0.17687E-01 86280   0.313E+00    0.711E+01
DAV:  13    -0.388280577745E+03   -0.33020E+01   -0.55497E+00 83460   0.176E+01    0.934E+01
DAV:  14    -0.384299760161E+03    0.39808E+01   -0.11476E+01 90350   0.309E+01    0.893E+01
DAV:  15    -0.385268046630E+03   -0.96829E+00   -0.16886E+00 82470   0.905E+00    0.634E+01
DAV:  16    -0.385053428728E+03    0.21462E+00   -0.17495E+00 81070   0.830E+00    0.621E+01
DAV:  17    -0.385050425325E+03    0.30034E-02   -0.53042E-01 79610   0.415E+00    0.572E+01
DAV:  18    -0.384980444017E+03    0.69981E-01   -0.76380E-02 71650   0.141E+00    0.580E+01
DAV:  19    -0.384977477173E+03    0.29668E-02   -0.15875E-02100660   0.417E-01    0.583E+01
DAV:  20    -0.384963823748E+03    0.13653E-01   -0.35566E-03 92080   0.378E-01    0.571E+01
DAV:  21    -0.385072679313E+03   -0.10886E+00   -0.12549E-02 84770   0.100E+00    0.575E+01
DAV:  22    -0.385170499376E+03   -0.97820E-01   -0.21946E-01 88370   0.546E+00    0.510E+01
DAV:  23    -0.384842815572E+03    0.32768E+00   -0.35640E-01 87670   0.601E+00    0.458E+01
DAV:  24    -0.384861613049E+03   -0.18797E-01   -0.13258E-01 75690   0.207E+00    0.441E+01
DAV:  25    -0.384876290575E+03   -0.14678E-01   -0.15134E-02 88210   0.807E-01    0.425E+01
DAV:  26    -0.384845986841E+03    0.30304E-01   -0.12997E-02 88420   0.120E+00    0.309E+01
DAV:  27    -0.384866457084E+03   -0.20470E-01   -0.29163E-02 80000   0.140E+00    0.186E+01
DAV:  28    -0.384972074479E+03   -0.10562E+00   -0.49639E-02 84450   0.255E+00    0.139E+01
DAV:  29    -0.385025647535E+03   -0.53573E-01   -0.52798E-02 88310   0.162E+00    0.108E+01
DAV:  30    -0.385024731326E+03    0.91621E-03   -0.83690E-03 73620   0.542E-01    0.962E+00
DAV:  31    -0.385036381220E+03   -0.11650E-01   -0.13255E-02 84960   0.122E+00    0.881E+00
DAV:  32    -0.385042445825E+03   -0.60646E-02   -0.18191E-02 84530   0.744E-01    0.837E+00
DAV:  33    -0.385048125636E+03   -0.56798E-02   -0.30726E-03 85430   0.534E-01    0.720E+00
DAV:  34    -0.385062907499E+03   -0.14782E-01   -0.10364E-02 85360   0.110E+00    0.389E+00
DAV:  35    -0.385066357059E+03   -0.34496E-02   -0.51303E-03 89400   0.558E-01    0.199E+00
DAV:  36    -0.385065623248E+03    0.73381E-03   -0.94062E-04 83130   0.277E-01    0.195E+00
DAV:  37    -0.385064537230E+03    0.10860E-02   -0.66668E-04 88520   0.299E-01    0.183E+00
DAV:  38    -0.385066861905E+03   -0.23247E-02   -0.60603E-03 81590   0.517E-01    0.116E+00
DAV:  39    -0.385067749143E+03   -0.88724E-03   -0.52815E-04 81660   0.246E-01    0.903E-01
DAV:  40    -0.385068003286E+03   -0.25414E-03   -0.19754E-04 92950   0.123E-01    0.102E+00
DAV:  41    -0.385068911250E+03   -0.90796E-03   -0.12186E-03 85880   0.206E-01    0.727E-01
DAV:  42    -0.385069722198E+03   -0.81095E-03   -0.27318E-04 87180   0.194E-01    0.663E-01
DAV:  43    -0.385070529358E+03   -0.80716E-03   -0.34007E-04 85400   0.306E-01    0.371E-01
DAV:  44    -0.385070587650E+03   -0.58291E-04   -0.91279E-04 87990   0.161E-01    0.133E-01
DAV:  45    -0.385070636040E+03   -0.48391E-04   -0.78762E-05 67560   0.577E-02    0.107E-01
DAV:  46    -0.385070672407E+03   -0.36367E-04   -0.21466E-05 52690   0.562E-02    0.747E-02
DAV:  47    -0.385070700271E+03   -0.27863E-04   -0.69200E-05 62180   0.701E-02    0.850E-02
DAV:  48    -0.385070722793E+03   -0.22523E-04   -0.41541E-05 59900   0.775E-02    0.137E-01
DAV:  49    -0.385070726097E+03   -0.33041E-05   -0.18469E-05 48700   0.457E-02
   1 F= -.38507073E+03 E0= -.38504118E+03  d E =-.591020E-01  mag=    25.7100

PbO, as DFT relaxed it:
P4/nmm (origin choice 1); a 3.985, b 3.985, c 5.025, α 90.0, β 90.0, γ 90.0
Pb 2c 0.500 0.000 0.236
O 2a 0.500 0.500 0.000
Pb has 4 O at 2.32 Å.

The relaxation of PbO on the coarser k-mesh, printed by the script:
step   energy/eV  volume/Å³  force/(eV/Å)  pressure/GPa  cycles
   1  -127.69711     84.921        0.1228        -0.824       8
   2   -127.7068     83.228        0.1306        -0.402      10
   3  -127.71627     79.609        0.0481         0.247      10
   4  -127.71657     79.813        0.0018         0.007      11

VASP's OSZICAR for PbO, on the final 6×6×5 k-mesh:
       N       E                     dE             d eps       ncg     rms          rms(c)
DAV:   1    -0.127782765853E+03   -0.12778E+03   -0.16720E+00  4128   0.115E+01    0.154E+00
DAV:   2    -0.127721828170E+03    0.60938E-01   -0.56727E-01  5248   0.476E+00    0.696E-01
DAV:   3    -0.127719608902E+03    0.22193E-02   -0.31322E-02  4032   0.145E+00    0.335E-01
DAV:   4    -0.127719691566E+03   -0.82664E-04   -0.67646E-03  4784   0.773E-01    0.940E-02
DAV:   5    -0.127719535571E+03    0.15599E-03   -0.10456E-03  4816   0.357E-01    0.335E-02
DAV:   6    -0.127719552182E+03   -0.16611E-04   -0.11078E-04  4128   0.795E-02    0.119E-02
DAV:   7    -0.127719550936E+03    0.12452E-05   -0.59093E-06  4224   0.252E-02    0.138E-03
DAV:   8    -0.127719551580E+03   -0.64322E-06   -0.41160E-07  2656   0.420E-03
   1 F= -.12771955E+03 E0= -.12771955E+03  d E =-.124463E-24

Eu2Mo3O12, as DFT relaxed it:
C2/c; a 7.441, b 11.274, c 11.604, α 90.0, β 108.5, γ 90.0
Eu 8f 0.833 0.624 0.910
Mo 4e 0.000 0.628 0.250
Mo 8f 0.844 0.119 0.929
O 8f 0.121 0.709 0.388
O 8f 0.443 0.719 0.048
O 8f 0.750 0.699 0.708
O 8f 0.966 0.961 0.097
O 8f 0.827 0.462 0.777
O 8f 0.643 0.960 0.453
Eu has 8 O at 2.38–2.46 Å; Mo has 4 O at 1.75–1.83 Å.

The relaxation of Eu2Mo3O12 on the coarser k-mesh, printed by the script:
step   energy/eV  volume/Å³  force/(eV/Å)  pressure/GPa  cycles
   1  -541.10136    476.855        0.2542        -0.571      90
   2  -541.18427    467.379        0.2852         0.119      25
   3  -541.22206    457.258        0.0867         0.897      23
   4  -541.23934    464.329        0.0773        -0.432      20
   5  -541.24323    462.231        0.0473         0.385      18
   6  -541.24476    461.496         0.022         0.093      15

VASP's OSZICAR for Eu2Mo3O12, on the final 4×4×2 k-mesh:
       N       E                     dE             d eps       ncg     rms          rms(c)
DAV:   1     0.652001430669E+04    0.65200E+04   -0.13924E+05 11872   0.209E+03
DAV:   2     0.101614586516E+04   -0.55039E+04   -0.50438E+04 11896   0.933E+02
DAV:   3    -0.506300956777E+03   -0.15224E+04   -0.13323E+04 17056   0.398E+02
DAV:   4    -0.720231108757E+03   -0.21393E+03   -0.20777E+03 17056   0.164E+02
DAV:   5    -0.730713438391E+03   -0.10482E+02   -0.10282E+02 19456   0.439E+01
DAV:   6    -0.731348187485E+03   -0.63475E+00   -0.62889E+00 20968   0.911E+00    0.104E+02
DAV:   7    -0.548297837389E+03    0.18305E+03   -0.82327E+01 19664   0.530E+01    0.725E+01
DAV:   8    -0.538653157762E+03    0.96447E+01   -0.74595E+01 20992   0.408E+01    0.926E+01
DAV:   9    -0.540948765697E+03   -0.22956E+01   -0.87917E+00 19216   0.112E+01    0.963E+01
DAV:  10    -0.548372827476E+03   -0.74241E+01   -0.42625E+00 19648   0.251E+01    0.108E+02
DAV:  11    -0.547276647754E+03    0.10962E+01   -0.15217E+00 20280   0.749E+00    0.123E+02
DAV:  12    -0.547960606002E+03   -0.68396E+00   -0.12366E+01 20416   0.106E+01    0.147E+02
DAV:  13    -0.544310504940E+03    0.36501E+01   -0.31175E+01 20052   0.300E+01    0.116E+02
DAV:  14    -0.541615919500E+03    0.26946E+01   -0.44358E+00 18840   0.894E+00    0.112E+02
DAV:  15    -0.540410252483E+03    0.12057E+01   -0.34416E+00 19800   0.117E+01    0.869E+01
DAV:  16    -0.539070089166E+03    0.13402E+01   -0.12838E+00 19320   0.122E+01    0.659E+01
DAV:  17    -0.539928867409E+03   -0.85878E+00   -0.71387E-01 18840   0.373E+00    0.553E+01
DAV:  18    -0.540109682689E+03   -0.18082E+00   -0.17849E-01 18216   0.480E+00    0.573E+01
DAV:  19    -0.541013547204E+03   -0.90386E+00   -0.54709E-01 18720   0.793E+00    0.573E+01
DAV:  20    -0.541150339730E+03   -0.13679E+00   -0.55870E-01 19680   0.372E+00    0.492E+01
DAV:  21    -0.541455642849E+03   -0.30530E+00   -0.18053E-01 19512   0.360E+00    0.452E+01
DAV:  22    -0.541423476149E+03    0.32167E-01   -0.83552E-02 21216   0.193E+00    0.403E+01
DAV:  23    -0.541534205684E+03   -0.11073E+00   -0.34969E-02 20312   0.157E+00    0.370E+01
DAV:  24    -0.541481509318E+03    0.52696E-01   -0.11575E-01 20736   0.215E+00    0.288E+01
DAV:  25    -0.541319745056E+03    0.16176E+00   -0.25319E-01 20392   0.319E+00    0.174E+01
DAV:  26    -0.541100760405E+03    0.21898E+00   -0.11507E-01 20080   0.289E+00    0.128E+01
DAV:  27    -0.541114198016E+03   -0.13438E-01   -0.38232E-02 19112   0.956E-01    0.108E+01
DAV:  28    -0.541146870098E+03   -0.32672E-01   -0.48639E-03 20224   0.675E-01    0.107E+01
DAV:  29    -0.541171990830E+03   -0.25121E-01   -0.52938E-03 20624   0.383E-01    0.111E+01
DAV:  30    -0.541194217423E+03   -0.22227E-01   -0.61978E-03 19904   0.455E-01    0.103E+01
DAV:  31    -0.541297365605E+03   -0.10315E+00   -0.55409E-02 19808   0.125E+00    0.101E+01
DAV:  32    -0.541324027999E+03   -0.26662E-01   -0.31327E-02 20032   0.876E-01    0.893E+00
DAV:  33    -0.541324002036E+03    0.25963E-04   -0.33709E-03 18368   0.265E-01    0.834E+00
DAV:  34    -0.541321447958E+03    0.25541E-02   -0.42070E-04 21960   0.126E-01    0.773E+00
DAV:  35    -0.541320919958E+03    0.52800E-03   -0.19420E-04 19520   0.640E-02    0.809E+00
DAV:  36    -0.541320096524E+03    0.82343E-03   -0.47381E-04 19176   0.103E-01    0.865E+00
DAV:  37    -0.541320290795E+03   -0.19427E-03   -0.26995E-04 18792   0.800E-02    0.914E+00
DAV:  38    -0.541317225764E+03    0.30650E-02   -0.40196E-03 19232   0.433E-01    0.998E+00
DAV:  39    -0.541302782298E+03    0.14443E-01   -0.55050E-03 18720   0.796E-01    0.969E+00
DAV:  40    -0.541285472450E+03    0.17310E-01   -0.77240E-03 19088   0.104E+00    0.709E+00
DAV:  41    -0.541281304863E+03    0.41676E-02   -0.65910E-03 20168   0.370E-01    0.499E+00
DAV:  42    -0.541276196903E+03    0.51080E-02   -0.10892E-03 18496   0.445E-01    0.421E+00
DAV:  43    -0.541271605966E+03    0.45909E-02   -0.15594E-03 20096   0.381E-01    0.280E+00
DAV:  44    -0.541269212325E+03    0.23936E-02   -0.72928E-04 21240   0.235E-01    0.225E+00
DAV:  45    -0.541269102457E+03    0.10987E-03   -0.29683E-04 17872   0.931E-02    0.211E+00
DAV:  46    -0.541263992450E+03    0.51100E-02   -0.12572E-03 18352   0.541E-01    0.225E+00
DAV:  47    -0.541261137864E+03    0.28546E-02   -0.20939E-03 20360   0.384E-01    0.140E+00
DAV:  48    -0.541260194545E+03    0.94332E-03   -0.71928E-04 20944   0.169E-01    0.111E+00
DAV:  49    -0.541258784134E+03    0.14104E-02   -0.24678E-04 16144   0.260E-01    0.104E+00
DAV:  50    -0.541257348954E+03    0.14352E-02   -0.97637E-04 18728   0.346E-01    0.539E-01
DAV:  51    -0.541257185857E+03    0.16310E-03   -0.58514E-04 20104   0.991E-02    0.357E-01
DAV:  52    -0.541256550440E+03    0.63542E-03   -0.25030E-04 16368   0.257E-01    0.296E-01
DAV:  53    -0.541256262476E+03    0.28796E-03   -0.72406E-04 19640   0.257E-01    0.114E-01
DAV:  54    -0.541256236822E+03    0.25654E-04   -0.39110E-04 20744   0.136E-01    0.267E-01
DAV:  55    -0.541256261131E+03   -0.24310E-04   -0.73430E-05 13112   0.121E-01    0.128E-01
DAV:  56    -0.541256295722E+03   -0.34590E-04   -0.13102E-04 19016   0.615E-02    0.130E-01
DAV:  57    -0.541256276882E+03    0.18839E-04   -0.21335E-05 10776   0.598E-02    0.141E-01
DAV:  58    -0.541256273246E+03    0.36358E-05   -0.10896E-05  7440   0.259E-02
   1 F= -.54125627E+03 E0= -.54125627E+03  d E =-.490842E-30  mag=    24.0069

Eu3MoO7, as DFT relaxed it:
Cmc21; a 7.450, b 10.678, c 7.703, α 90.0, β 90.0, γ 90.0
Eu 4a 0.500 0.500 0.504
Eu 8b 0.736 0.766 0.251
Mo 4a 0.500 0.997 0.473
O 8b 0.683 0.881 0.533
O 8b 0.682 0.120 0.474
O 4a 0.500 0.369 0.254
O 4a 0.500 0.636 0.255
O 4a 0.500 0.947 0.248
Eu has 7 or 8 O at 2.24–2.70 Å; Mo has 5 O at 1.81–1.90 Å, not counting any longer bonds.

The relaxation of Eu3MoO7 on the coarser k-mesh, printed by the script:
step   energy/eV  volume/Å³  force/(eV/Å)  pressure/GPa  cycles
   1  -434.60822    309.774        0.1796        -1.283      67
   2  -434.62848    306.384         0.035         0.046      27

VASP's OSZICAR for Eu3MoO7, on the final 6×6×5 k-mesh:
       N       E                     dE             d eps       ncg     rms          rms(c)
DAV:   1    -0.434677115288E+03   -0.43468E+03   -0.16131E-04 39990   0.146E-01    0.478E-02
DAV:   2    -0.434677120121E+03   -0.48336E-05   -0.52190E-05 34500   0.298E-02    0.361E-02
DAV:   3    -0.434677120345E+03   -0.22386E-06   -0.11899E-05 22203   0.192E-02    0.178E-02
DAV:   4    -0.434677120684E+03   -0.33941E-06   -0.39240E-06 19296   0.944E-03    0.135E-02
DAV:   5    -0.434677120761E+03   -0.76372E-07   -0.14898E-06 16857   0.638E-03
   1 F= -.43467712E+03 E0= -.43462873E+03  d E =-.967747E-01  mag=    38.0000

MnMoO4, as DFT relaxed it:
P2/c; a 4.731, b 5.699, c 4.937, α 90.0, β 90.6, γ 90.0
Mn 2e 0.000 0.818 0.250
Mo 2f 0.500 0.686 0.750
O 4g 0.717 0.605 0.442
O 4g 0.756 0.121 0.401
Mn has 6 O at 2.05–2.22 Å; Mo has 6 O at 1.79–2.16 Å.

The relaxation of MnMoO4 on the coarser k-mesh, printed by the script:
step   energy/eV  volume/Å³  force/(eV/Å)  pressure/GPa  cycles
   1  -157.99962    134.717        0.1663        -1.066      21
   2  -158.01037    133.263        0.0275        -0.115      10
   3  -158.01078    133.109        0.0068         0.148      13

VASP's OSZICAR for MnMoO4, on the final 5×5×4 k-mesh:
       N       E                     dE             d eps       ncg     rms          rms(c)
DAV:   1     0.180629624337E+04    0.18063E+04   -0.66433E+04 19944   0.240E+03
DAV:   2     0.157834751425E+02   -0.17905E+04   -0.16699E+04 18320   0.119E+03
DAV:   3    -0.219825064629E+03   -0.23561E+03   -0.22511E+03 22432   0.419E+02
DAV:   4    -0.232370461086E+03   -0.12545E+02   -0.12038E+02 22072   0.918E+01
DAV:   5    -0.233142498803E+03   -0.77204E+00   -0.72807E+00 21536   0.200E+01
DAV:   6    -0.233246733449E+03   -0.10423E+00   -0.99582E-01 22032   0.612E+00    0.401E+01
DAV:   7    -0.163711857207E+03    0.69535E+02   -0.45292E+01 19672   0.101E+02    0.198E+01
DAV:   8    -0.157374277101E+03    0.63376E+01   -0.20267E+01 21792   0.395E+01    0.788E+00
DAV:   9    -0.157880837026E+03   -0.50656E+00   -0.27000E+00 20120   0.166E+01    0.755E+00
DAV:  10    -0.157948780518E+03   -0.67943E-01   -0.33852E-01 20672   0.716E+00    0.560E+00
DAV:  11    -0.158017489542E+03   -0.68709E-01   -0.47011E-01 18552   0.943E+00    0.181E+00
DAV:  12    -0.158009202262E+03    0.82873E-02   -0.68720E-02 20616   0.373E+00    0.108E+00
DAV:  13    -0.158012466246E+03   -0.32640E-02   -0.65191E-03 21360   0.832E-01    0.682E-01
DAV:  14    -0.158012069505E+03    0.39674E-03   -0.35121E-03 19440   0.110E+00    0.292E-01
DAV:  15    -0.158012171444E+03   -0.10194E-03   -0.10518E-03 21208   0.313E-01    0.834E-02
DAV:  16    -0.158012157998E+03    0.13447E-04   -0.99477E-05 18112   0.180E-01    0.347E-02
DAV:  17    -0.158012127358E+03    0.30640E-04   -0.32063E-05 14728   0.107E-01    0.182E-02
DAV:  18    -0.158012115797E+03    0.11561E-04   -0.17000E-05 12176   0.484E-02    0.903E-03
DAV:  19    -0.158012114795E+03    0.10019E-05   -0.26812E-06  7504   0.399E-02
   1 F= -.15801211E+03 E0= -.15801211E+03  d E =-.932689E-20  mag=    10.0000

MoPb2O5, as DFT relaxed it:
C2/m; a 14.152, b 5.779, c 7.269, α 90.0, β 114.5, γ 90.0
Mo 4i 0.334 0.500 0.336
Pb 4i 0.013 0.500 0.258
Pb 4i 0.138 0.000 0.121
O 4g 0.000 0.254 0.000
O 4i 0.204 0.500 0.312
O 8j 0.147 0.244 0.790
O 4i 0.419 0.500 0.599
Mo has 4 O at 1.77–1.79 Å; Pb has 3 or 5 O at 2.30–2.60 Å.

The relaxation of MoPb2O5 on the coarser k-mesh, printed by the script:
step   energy/eV  volume/Å³  force/(eV/Å)  pressure/GPa  cycles
   1  -362.22636    280.233        0.1213        -0.838      11
   2  -362.25384    274.664        0.1217        -0.201      11
   3  -362.26963    270.231        0.0776           0.2      11
   4  -362.27074    270.367        0.0166        -0.031      12

VASP's OSZICAR for MoPb2O5, on the final 5×4×4 k-mesh:
       N       E                     dE             d eps       ncg     rms          rms(c)
DAV:   1    -0.363313267720E+03   -0.36331E+03   -0.39721E+00 13492   0.220E+01    0.649E+00
DAV:   2    -0.362408781801E+03    0.90449E+00   -0.32750E+00 13680   0.198E+01    0.308E+00
DAV:   3    -0.362264591829E+03    0.14419E+00   -0.45936E-01 14941   0.654E+00    0.778E-01
DAV:   4    -0.362270326916E+03   -0.57351E-02   -0.56711E-02 14336   0.140E+00    0.378E-01
DAV:   5    -0.362271309128E+03   -0.98221E-03   -0.54547E-03 13950   0.539E-01    0.147E-01
DAV:   6    -0.362271403577E+03   -0.94449E-04   -0.56308E-04 14152   0.294E-01    0.660E-02
DAV:   7    -0.362271399890E+03    0.36870E-05   -0.33561E-04 13310   0.122E-01    0.344E-02
DAV:   8    -0.362271397931E+03    0.19584E-05   -0.24339E-05  9376   0.504E-02
   1 F= -.36227140E+03 E0= -.36227140E+03  d E =-.113270E-90
